# Searches of neighbouring compositions: GdTc4Pt12

DFT here is VASP in r²SCAN+rVV10. “The potential” is a learned interatomic potential.

GdTc2Pt6, as DFT relaxed it:
Cmcm; a 4.391, b 23.502, c 5.564, α 90.0, β 90.0, γ 90.0
Gd 4c 0.500 0.560 0.250
Tc 4c 0.500 0.781 0.250
Tc 4c 0.000 0.715 0.250
Pt 8f 0.000 0.816 0.499
Pt 8f 0.000 0.617 0.512
Pt 4c 0.500 0.566 0.750
Pt 4b 0.500 0.000 0.500
Gd has 13 neighbours at 2.79–3.23 Å; Tc has 12 neighbours at 2.67–2.78 Å; Pt has 3 to 11 neighbours at 2.65–3.23 Å, not counting longer bonds.

The relaxation of GdTc2Pt6 on the coarser k-mesh, printed by the script:
step   energy/eV  volume/Å³  force/(eV/Å)  pressure/GPa  cycles
   1  -806.53836    286.416        0.2761         0.178      22
   2  -806.56124     286.97        0.0371         0.101      17
   3  -806.56205    287.127        0.0032         0.135      17
   4  -806.56219    287.355        0.0085        -0.221      19
   5  -806.56208    287.209        0.0005        -0.058      20
   6   -806.4897    287.209        0.2277        -0.002      25
   7  -806.49678    287.067        0.0222         0.004      17
   8  -806.49691    287.059        0.0009         0.046      19

VASP's OSZICAR for GdTc2Pt6, on the final 8×6×3 k-mesh:
       N       E                     dE             d eps       ncg     rms          rms(c)
DAV:   1     0.744949018596E+04    0.74495E+04   -0.18936E+05 47992   0.275E+03
DAV:   2     0.421763244072E+03   -0.70277E+04   -0.67255E+04 44016   0.107E+03
DAV:   3    -0.813744431930E+03   -0.12355E+04   -0.11500E+04 48858   0.427E+02
DAV:   4    -0.992951609787E+03   -0.17921E+03   -0.15921E+03 54278   0.160E+02
DAV:   5    -0.101570185088E+04   -0.22750E+02   -0.20949E+02 66064   0.551E+01
DAV:   6    -0.101764858543E+04   -0.19467E+01   -0.18638E+01 73496   0.151E+01    0.327E+02
DAV:   7    -0.803265558773E+03    0.21438E+03   -0.83791E+01 56752   0.422E+01    0.216E+02
DAV:   8    -0.805580328577E+03   -0.23148E+01   -0.44170E+01 54832   0.487E+01    0.109E+02
DAV:   9    -0.806617443197E+03   -0.10371E+01   -0.96743E+00 59972   0.166E+01    0.655E+01
DAV:  10    -0.806679580818E+03   -0.62138E-01   -0.77858E-01 65720   0.386E+00    0.605E+01
DAV:  11    -0.806982187713E+03   -0.30261E+00   -0.15430E+00 57638   0.943E+00    0.294E+01
DAV:  12    -0.806557275793E+03    0.42491E+00   -0.10750E+00 63008   0.535E+00    0.157E+01
DAV:  13    -0.806586446896E+03   -0.29171E-01   -0.28425E-01 60324   0.342E+00    0.107E+01
DAV:  14    -0.806523006146E+03    0.63441E-01   -0.25056E-01 55608   0.414E+00    0.636E+00
DAV:  15    -0.806533813726E+03   -0.10808E-01   -0.77616E-02 58470   0.151E+00    0.389E+00
DAV:  16    -0.806531922118E+03    0.18916E-02   -0.26299E-02 63920   0.106E+00    0.371E+00
DAV:  17    -0.806532687207E+03   -0.76509E-03   -0.51258E-03 62184   0.342E-01    0.210E+00
DAV:  18    -0.806532461987E+03    0.22522E-03   -0.14060E-03 59576   0.276E-01    0.622E-01
DAV:  19    -0.806532436310E+03    0.25677E-04   -0.66130E-04 60296   0.137E-01    0.866E-01
DAV:  20    -0.806532411962E+03    0.24348E-04   -0.37542E-04 57824   0.158E-01    0.443E-01
DAV:  21    -0.806532405019E+03    0.69432E-05   -0.78019E-05 56520   0.411E-02    0.168E-01
DAV:  22    -0.806532398885E+03    0.61335E-05   -0.70409E-06 25440   0.252E-02    0.149E-01
DAV:  23    -0.806532396618E+03    0.22670E-05   -0.80782E-06 23240   0.231E-02
   1 F= -.80653240E+03 E0= -.80649691E+03  d E =-.709645E-01  mag=    14.0989

GdTc3Pt8, as DFT relaxed it:
Cm; a 24.165, b 3.941, c 7.958, α 90.0, β 99.5, γ 90.0
Gd 2a 0.334 0.500 0.920
Gd 2a 0.335 0.500 0.421
Tc 2a 0.156 0.500 0.332
Tc 2a 0.011 0.000 0.014
Tc 2a 0.083 0.000 0.296
Tc 2a 0.082 0.500 0.536
Tc 2a 0.011 0.000 0.504
Tc 2a 0.082 0.500 0.053
Pt 2a 0.245 0.000 0.376
Pt 2a 0.335 0.000 0.171
Pt 2a 0.424 0.000 0.966
Pt 2a 0.164 0.000 0.095
Pt 2a 0.246 0.500 0.625
Pt 2a 0.426 0.500 0.216
Pt 2a 0.006 0.500 0.757
Pt 2a 0.161 0.500 0.834
Pt 2a 0.244 0.000 0.875
Pt 2a 0.335 0.000 0.671
Pt 2a 0.425 0.000 0.466
Pt 2a 0.083 0.000 0.795
Pt 2a 0.164 0.000 0.576
Pt 2a 0.246 0.500 0.128
Pt 2a 0.426 0.500 0.717
Pt 2a 0.006 0.500 0.257
Gd has 14 neighbours at 2.80–3.94 Å; Tc has 12 neighbours at 2.60–2.91 Å; Pt has 4 to 12 neighbours at 2.64–2.96 Å, not counting longer bonds.

The relaxation of GdTc3Pt8 on the coarser k-mesh, printed by the script:
step    energy/eV  volume/Å³  force/(eV/Å)  pressure/GPa  cycles
   1  -1063.16113    373.135        0.4943         0.052      87
   2  -1063.19081    373.725        0.0743         0.013      33
   3  -1063.19159    373.733        0.0089         0.026      19

VASP's OSZICAR for GdTc3Pt8, on the final 9×4×3 k-mesh:
       N       E                     dE             d eps       ncg     rms          rms(c)
DAV:   1     0.818665527648E+04    0.81867E+04   -0.27257E+05 63525   0.256E+03
DAV:   2    -0.568110022381E+02   -0.82435E+04   -0.78630E+04 58545   0.971E+02
DAV:   3    -0.120516657187E+04   -0.11484E+04   -0.10600E+04 67050   0.350E+02
DAV:   4    -0.133708458909E+04   -0.13192E+03   -0.11952E+03 72660   0.120E+02
DAV:   5    -0.134768873869E+04   -0.10604E+02   -0.10151E+02 85965   0.348E+01
DAV:   6    -0.134825902665E+04   -0.57029E+00   -0.56361E+00 94665   0.776E+00    0.363E+02
DAV:   7    -0.106570068088E+04    0.28256E+03   -0.52332E+01 75420   0.313E+01    0.304E+02
DAV:   8    -0.106360273054E+04    0.20980E+01   -0.32331E+01 73215   0.241E+01    0.211E+02
DAV:   9    -0.106271792666E+04    0.88480E+00   -0.14100E+01 77235   0.174E+01    0.174E+02
DAV:  10    -0.106224236388E+04    0.47556E+00   -0.15051E+01 72315   0.195E+01    0.154E+02
DAV:  11    -0.106157766149E+04    0.66470E+00   -0.35320E+00 77370   0.701E+00    0.228E+02
DAV:  12    -0.106348640298E+04   -0.19087E+01   -0.91547E+00 69135   0.113E+01    0.470E+01
DAV:  13    -0.106433772087E+04   -0.85132E+00   -0.15108E+00 76965   0.409E+00    0.534E+01
DAV:  14    -0.106384691349E+04    0.49081E+00   -0.74890E-01 75885   0.550E+00    0.389E+01
DAV:  15    -0.106330123899E+04    0.54567E+00   -0.16510E+00 72840   0.686E+00    0.351E+01
DAV:  16    -0.106324591812E+04    0.55321E-01   -0.20837E-01 84435   0.206E+00    0.337E+01
DAV:  17    -0.106322011867E+04    0.25799E-01   -0.36621E-02 81660   0.744E-01    0.305E+01
DAV:  18    -0.106319212266E+04    0.27996E-01   -0.32744E-02 77235   0.911E-01    0.258E+01
DAV:  19    -0.106317968794E+04    0.12435E-01   -0.22243E-02 74670   0.783E-01    0.220E+01
DAV:  20    -0.106317027405E+04    0.94139E-02   -0.29064E-02 73410   0.106E+00    0.139E+01
DAV:  21    -0.106317038118E+04   -0.10712E-03   -0.14177E-02 77505   0.479E-01    0.822E+00
DAV:  22    -0.106316982809E+04    0.55308E-03   -0.27996E-03 76965   0.441E-01    0.616E+00
DAV:  23    -0.106316991965E+04   -0.91553E-04   -0.77542E-04 87630   0.156E-01    0.312E+00
DAV:  24    -0.106316978555E+04    0.13409E-03   -0.32734E-04 76905   0.909E-02    0.234E+00
DAV:  25    -0.106316981817E+04   -0.32618E-04   -0.27491E-04 77850   0.589E-02    0.105E+00
DAV:  26    -0.106316982723E+04   -0.90573E-05   -0.96423E-05 70980   0.764E-02    0.775E-01
DAV:  27    -0.106316987537E+04   -0.48139E-04   -0.12288E-04 67650   0.911E-02    0.243E-01
DAV:  28    -0.106316989353E+04   -0.18162E-04   -0.43794E-05 51075   0.281E-02    0.168E-01
DAV:  29    -0.106316990851E+04   -0.14978E-04   -0.34620E-05 44025   0.222E-02    0.230E-01
DAV:  30    -0.106316991561E+04   -0.71089E-05   -0.78763E-06 33465   0.273E-02
   1 F= -.10631699E+04 E0= -.10631205E+04  d E =-.988208E-01  mag=    14.1176

The lowest states of the two searches for GdTc2Pt7, in the potential:
group  atoms  Å³/atom  meV/atom
Fmm2      40    15.73       0.0
Pmm2      20    15.71       0.3
Pm        20    15.71       4.2
Pm        20    15.74       6.0
P1        40    15.73       6.3
Cm        40    15.74       6.7
Pm        30    15.77       6.8
Pm        30    15.74       7.8
Pm        30    15.74       8.2
Cm        20    15.77       9.0
Amm2      10    15.73       9.5
Pm        20    15.75       9.8

The lowest of them:
Fmm2; a 7.892, b 7.955, c 40.079, α 90.0, β 90.0, γ 90.0
Gd 8d 0.745 0.000 0.703
Gd 8d 0.250 0.000 0.809
Tc 8c 0.000 0.236 0.602
Tc 4a 0.500 0.000 0.956
Tc 8d 0.764 0.000 0.601
Tc 8d 0.250 0.000 0.913
Tc 4a 0.000 0.000 0.955
Pt 8b 0.250 0.750 0.555
Pt 8b 0.250 0.250 0.957
Pt 8b 0.250 0.250 0.863
Pt 4a 0.500 0.000 0.756
Pt 4a 0.000 0.000 0.649
Pt 4a 0.000 0.000 0.554
Pt 4a 0.500 0.000 0.862
Pt 8d 0.748 0.000 0.505
Pt 8c 0.000 0.246 0.703
Pt 8b 0.250 0.750 0.648
Pt 8c 0.000 0.251 0.504
Pt 8c 0.500 0.250 0.911
Pt 8c 0.500 0.250 0.810
Pt 8b 0.250 0.250 0.756
Pt 4a 0.000 0.000 0.756
Pt 4a 0.500 0.000 0.646
Pt 4a 0.500 0.000 0.558
Pt 4a 0.000 0.000 0.862
Gd has 13 or 14 neighbours at 2.80–3.95 Å; Tc has 12 neighbours at 2.62–2.96 Å; Pt has 4 to 12 neighbours at 2.65–3.01 Å, not counting longer bonds.

The lowest states of the two searches for GdTc3Pt8, in the potential:
group  atoms  Å³/atom  meV/atom
Cm        24    15.55       0.0
Cm        24    15.54       3.9
Cm        24    15.56       5.0
Cm        24    15.56       5.2
Cm        24    15.56       5.6
Pm        24    15.55       5.8
Pm        12    15.66      28.7
Cm        12    15.59      29.6
Pmma      24    15.56      33.2
Aem2      24    15.66      34.5
Pmm2      24    15.60      38.0
Pm        24    15.60      42.2

The lowest of them:
Cm; a 24.157, b 3.947, c 7.934, α 90.0, β 99.4, γ 90.0
Gd 2a 0.334 0.500 0.920
Gd 2a 0.335 0.500 0.422
Tc 2a 0.158 0.500 0.332
Tc 2a 0.010 0.000 0.013
Tc 2a 0.084 0.000 0.295
Tc 2a 0.083 0.500 0.538
Tc 2a 0.010 0.000 0.504
Tc 2a 0.083 0.500 0.051
Pt 2a 0.245 0.000 0.376
Pt 2a 0.335 0.000 0.171
Pt 2a 0.424 0.000 0.966
Pt 2a 0.164 0.000 0.094
Pt 2a 0.246 0.500 0.625
Pt 2a 0.425 0.500 0.216
Pt 2a 0.005 0.500 0.756
Pt 2a 0.161 0.500 0.834
Pt 2a 0.244 0.000 0.876
Pt 2a 0.335 0.000 0.671
Pt 2a 0.425 0.000 0.466
Pt 2a 0.083 0.000 0.795
Pt 2a 0.164 0.000 0.578
Pt 2a 0.246 0.500 0.128
Pt 2a 0.426 0.500 0.717
Pt 2a 0.005 0.500 0.256
Gd has 14 or 15 neighbours at 2.79–3.96 Å; Tc has 12 neighbours at 2.62–2.88 Å; Pt has 4 to 12 neighbours at 2.67–2.94 Å, not counting longer bonds.

The lowest states of the two searches for GdTc2Pt6, in the potential:
group  atoms  Å³/atom  meV/atom
Cmcm      18    15.91       0.0
P1        18    16.35      41.0
P1        18    16.38      41.4
Cm        18    15.86      45.2
Cm        18    15.89      46.0
Cm        18    15.86      48.6
Cm        18    15.86      49.8
Ima2      18    16.02      50.5
C2        18    16.37      51.2
P1        18    16.37      54.1
P1        18    16.38      56.9
Cm        18    16.31      57.2

The lowest of them:
Cmcm; a 4.392, b 23.429, c 5.567, α 90.0, β 90.0, γ 90.0
Gd 4c 0.500 0.560 0.250
Tc 4c 0.500 0.782 0.250
Tc 4c 0.000 0.715 0.250
Pt 8f 0.000 0.817 0.499
Pt 8f 0.000 0.617 0.511
Pt 4c 0.500 0.566 0.750
Pt 4b 0.500 0.000 0.500
Gd has 13 neighbours at 2.79–3.21 Å; Tc has 12 neighbours at 2.69–2.78 Å; Pt has 3 to 12 neighbours at 2.66–3.21 Å, not counting longer bonds.

The lowest states of the two searches for GdTc2Pt8, in the potential:
group  atoms  Å³/atom  meV/atom
Cm        22    15.81       0.0
C2/m      22    15.80       3.7
Cm        22    15.78       4.3
Cm        22    15.80       4.8
Cm        22    15.80       6.3
Cm        22    15.80       6.8
Cm        22    16.19      25.4
P1        22    16.23      30.5
P1        22    16.43      33.4
P1        22    16.22      35.0
Cm        22    16.45      35.1
P1        22    16.15      35.9

The lowest of them:
Cm; a 28.279, b 4.420, c 5.591, α 90.0, β 95.6, γ 90.0
Gd 2a 0.863 0.500 0.706
Gd 2a 0.962 0.500 0.256
Tc 2a 0.648 0.000 0.360
Tc 2a 0.593 0.500 0.331
Tc 2a 0.677 0.500 0.611
Tc 2a 0.649 0.000 0.836
Pt 2a 0.509 0.500 0.543
Pt 2a 0.595 0.500 0.817
Pt 2a 0.674 0.500 0.115
Pt 2a 0.762 0.500 0.406
Pt 2a 0.857 0.500 0.204
Pt 2a 0.969 0.500 0.760
Pt 2a 0.566 0.000 0.064
Pt 2a 0.732 0.000 0.640
Pt 2a 0.817 0.000 0.947
Pt 2a 0.913 0.000 0.980
Pt 2a 0.509 0.500 0.020
Pt 2a 0.762 0.500 0.906
Pt 2a 0.564 0.000 0.553
Pt 2a 0.730 0.000 0.138
Pt 2a 0.817 0.000 0.421
Pt 2a 0.913 0.000 0.479
Gd has 14 neighbours at 2.80–3.96 Å; Tc has 12 neighbours at 2.66–2.94 Å; Pt has 3 to 12 neighbours at 2.65–3.22 Å, not counting longer bonds.

The lowest states of the two searches for GdTc2Pt5, in the potential:
group    atoms  Å³/atom  meV/atom
P42/mcm     32    16.04       0.0
P42/mcm     32    16.05       0.0
Fmmm        32    16.00       1.7
I4/mmm       8    15.94       2.0
I4/mmm       8    15.94       2.0
Cmmm        48    16.06       2.9
C2          32    16.06       5.3
Cmmm        16    16.10       8.5
Cmmm        16    16.10       8.5
Pmna        32    16.07      10.7
Pmna        32    16.07      10.7
P4/mmm       8    15.96      14.5

The lowest of them:
P42/mcm; a 5.611, b 5.611, c 16.309, α 90.0, β 90.0, γ 90.0
Gd 4j 0.765 0.235 0.000
Tc 8o 0.730 0.270 0.252
Pt 4i 0.738 0.262 0.500
Pt 4g 0.000 0.000 0.856
Pt 8k 0.500 0.000 0.364
Pt 4h 0.500 0.500 0.629
Gd has 13 neighbours at 2.79–3.72 Å; Tc has 12 neighbours at 2.59–3.03 Å; Pt has 4 to 12 neighbours at 2.67–3.00 Å, not counting longer bonds.

The lowest states of the two searches for GdTc3Pt7, in the potential:
group  atoms  Å³/atom  meV/atom
Cm        22    15.56       0.0
Cmcm      22    15.60       1.2
Pm        22    15.57       1.8
Cm        22    15.56       2.4
Pm        22    15.57       2.5
Amm2      22    15.55       3.7
Cm        22    16.01      24.2
Cm        22    16.06      28.7
Cm        22    15.63      30.7
Cm        22    16.05      32.2
Cm        22    16.06      35.7
Cm        22    16.05      42.2

The lowest of them:
Cm; a 44.302, b 3.934, c 3.929, α 90.0, β 90.0, γ 90.0
Gd 2a 0.578 0.500 0.072
Gd 2a 0.981 0.000 0.072
Tc 2a 0.716 0.000 0.074
Tc 2a 0.888 0.000 0.070
Tc 2a 0.756 0.500 0.080
Tc 2a 0.670 0.000 0.570
Tc 2a 0.757 0.000 0.561
Tc 2a 0.889 0.500 0.573
Pt 2a 0.578 0.000 0.572
Pt 2a 0.627 0.000 0.072
Pt 2a 0.931 0.500 0.072
Pt 2a 0.799 0.500 0.573
Pt 2a 0.714 0.500 0.575
Pt 2a 0.931 0.000 0.572
Pt 2a 0.846 0.500 0.072
Pt 2a 0.529 0.000 0.072
Pt 2a 0.628 0.500 0.572
Pt 2a 0.673 0.500 0.072
Pt 2a 0.529 0.500 0.572
Pt 2a 0.981 0.500 0.571
Pt 2a 0.800 0.000 0.071
Pt 2a 0.846 0.000 0.571
Gd has 16 neighbours at 2.78–3.93 Å; Tc has 12 neighbours at 2.65–2.83 Å; Pt has 4 to 12 neighbours at 2.68–2.99 Å, not counting longer bonds.
